# Optical properties: In2Ni3Si3, polymorph S99

The nominal charges in In2Ni3Si3 are In +3, Ni +2 and Si -4.

Optical properties of In2Ni3Si3 in polymorph S99
Structure: S99 (P1), 32 atoms
Method: independent electrons in r²SCAN+rVV10, with an assumed damping of 0.1 eV
Left out: excitons, local fields (not in the ±; a field response has them), transitions that need a phonon, spin–orbit coupling in the spectrum, bands over 20 eV up, off-diagonal parts between bands
Not reliable: VASP's plasma energy along an axis with only two k-points, where symmetry can cancel the velocity, and so the anisotropy and the infrared along it
Not in the ±: the smearing and the few k-points, which can lower or raise VASP's plasma energy, in other structures often by over
  10%
Not converged with the k-mesh: the plasma energy, and so the infrared

VASP, squared plasma energy along x, y, z (eV²; no gap; filling smeared by 0.2 eV; no spin)
4×3×2: 29.164, 12.558, 5.945
4×4×2: 20.471, 14.338, 5.729
5×4×2: 44.844, 18.333, 5.514
mean: 31.493, 15.076, 5.729
no free electrons' plasma edge (ε₁ is already positive at 0.1 eV) along: z

Colour of reflected daylight (CIELAB)
L* 83, a* 1, b* 1

Values (of the mean spectrum of three close k-meshes; ± is their scatter, and at least the last digit; the count along a₃ wasn't varied)
Plasma energy of the free electrons, as a root mean square (eV): 4.18 ± 0.57
Least principal plasma energy (eV): 2.39 ± 0.04
Greatest principal plasma energy (eV): 5.62 ± 1.08
Reflectance at 193 nm (%): 49.4 ± 1.0
Reflectance at 450 nm (%): 60.7 ± 1.6
Reflectance at 589 nm (%): 62.8 ± 3.8
Reflectance at 1550 nm (%): 82.1 ± 2.2

Wall time and hardware
Rough PBE steps, only to start the orbitals (for the spectrum), in VASP at 600 eV, 32 atoms of S99 (P1), 64 k-points, 216 bands: 2950 s on 16 CPU cores (AMD EPYC)
r²SCAN+rVV10, self-consistent (for the spectrum), in VASP at 600 eV, 32 atoms of S99 (P1), 64 k-points, 216 bands: 6935 s on 16 CPU cores (AMD EPYC)
r²SCAN+rVV10, dielectric function at the held density (for the spectrum), in VASP at 600 eV, 32 atoms of S99 (P1), 14 k-points, 336 bands: 807 s on 16 CPU cores (AMD EPYC)
r²SCAN+rVV10, dielectric function at the held density (for the spectrum), in VASP at 600 eV, 32 atoms of S99 (P1), 20 k-points, 336 bands: 1161 s on 16 CPU cores (AMD EPYC)
r²SCAN+rVV10, dielectric function at the held density (for the spectrum), in VASP at 600 eV, 32 atoms of S99 (P1), 22 k-points, 336 bands: 1245 s on 16 CPU cores (AMD EPYC)
